# Local structure and the atoms' vibrations: Na8Li7Ga7Cu8Br30, polymorph F1

The nominal charges in Na8Li7Ga7Cu8Br30 are Na +1, Li +1, Ga +1, Cu +1 and Br -1.

Local structure and the atoms' vibrations of polymorph F1: near contacts, from the learned potential's harmonic phonons
Polymorph F1 is an ensemble of orderings, and the values are those of ordering F1-1 (P1, 60 atoms) alone. It stands for 72% of the weight at 300 K, which is its own and that of any other orderings that weren't calculated and are assigned to it. It is periodic, so disorder among the sites isn't included.
| Pair | Contacts in the primitive cell | Mean length (Å) | Static variance (Å²) | Thermal σ² at 20 K (Å²) | At 300 K | Range of lengths (Å) | Range of σ² at 300 K |
| --- | --- | --- | --- | --- | --- | --- | --- |
| Li–Cu | 2 | 2.970 | 0.0000 | 0.0129 | 0.0394 | 2.963 to 2.977 | 0.0390 to 0.0399 |
| Li–Br | 32 | 2.642 | 0.0106 | 0.0123 | 0.0331 | 2.494 to 2.888 | 0.0153 to 0.0722 |
| Na–Cu from 3.30 Å | 1 | 3.300 | 0.0000 | 0.0078 | 0.0333 | 3.300 to 3.300 | 0.0333 to 0.0333 |
| Na–Cu from 3.55 Å | 5 | 3.643 | 0.0077 | 0.0095 | 0.0511 | 3.548 to 3.784 | 0.0402 to 0.0588 |
| Na–Br from 2.81 Å | 47 | 2.954 | 0.0060 | 0.0072 | 0.0273 | 2.807 to 3.101 | 0.0142 to 0.0513 |
| Na–Br from 3.39 Å | 2 | 3.458 | 0.0045 | 0.0158 | 0.1236 | 3.391 to 3.525 | 0.1131 to 0.1341 |
| Cu–Cu | 1 | 2.412 | 0.0000 | 0.0027 | 0.0069 | 2.412 to 2.412 | 0.0069 to 0.0069 |
| Ga–Cu | 5 | 2.437 | 0.0105 | 0.0033 | 0.0120 | 2.330 to 2.626 | 0.0045 to 0.0311 |
| Cu–Br | 26 | 2.472 | 0.0046 | 0.0036 | 0.0146 | 2.340 to 2.634 | 0.0052 to 0.0422 |
| Ga–Br | 9 | 2.589 | 0.0048 | 0.0031 | 0.0108 | 2.497 to 2.701 | 0.0069 to 0.0193 |

The atoms' vibrations in F1, where β is the reduced partition function ratio for a nominal isotope one unit heavier than the element's mean mass
| Element | Kinetic energy at 300 K (meV) | Mean force constant (N/m) | 1000 ln β per mass unit at 300 K | At 600 K |
| --- | --- | --- | --- | --- |
| Li | 43.45 | 27 | 22.78 | 5.83 |
| Na | 40.38 | 30 | 2.59 | 0.65 |
| Cu | 39.88 | 56 | 0.66 | 0.17 |
| Ga | 39.79 | 57 | 0.56 | 0.14 |
| Br | 39.58 | 52 | 0.39 | 0.10 |

Limits and warnings
The motion is harmonic, so the peaks are symmetric. These values have no error bar of their own.
For these phonons DFT's structure of F1 was relaxed afresh in the learned potential, which changed it by 1.3% in volume and up to 0.50 Å in an atom's place. The phonons are those of the result, which can differ from the search's structure too.
In F1 48% of the rms force at 300 K isn't harmonic, so its values at that temperature and above are rough.
No separate long-range electric term is added to the phonons, so the splitting of longitudinal from transverse optical modes is missing at Γ and rough near it.
The Li–Br shell has no clear end, as the next distance after 2.888 Å is 3.084 Å.
The Ga–Br shell has no clear end, as the next distance after 2.701 Å is 2.828 Å.

Wall time and hardware
The phonons, the pair distributions and the neutron spectra together, in the learned potential, for F1 (60 atoms in the cell): 70 s on one H100 and 20 CPU cores, both shared with up to five other calculations.
